# Thermal expansion and heat capacity: V2CrGeF20, polymorph S492

The nominal charges in V2CrGeF20 are V +5, Cr +6, Ge +4 and F -1.

The phonons here are calculated in the learned interatomic potential that was used for the structure search.

## Polymorph S492

The structure (P-1, 24 atoms) was taken from DFT and relaxed again in the learned potential, since phonons need a structure at rest in the forces that are used. Its volume went from 12.075 to 12.449 Å³ per atom, a change of 3.1%, and the furthest that an atom moved within the cell was 0.118 Å. The conventional cell is then a = 4.881, b = 5.289 and c = 11.726 Å, with α = 99.1°, β = 91.0° and γ = 90.9°.

The force constants come from moving each of the 24 atoms of the primitive cell by ±0.02 Å along three axes, in a supercell of 3312 atoms whose shortest repeat is 37.0 Å. On a mesh of 12×12×6 wave vectors, which avoids Γ, the frequencies reach 26.09 THz and average 10.29 THz. As interpolated, the lowest is imaginary, at 0.53i THz, and the 0.03% of the modes that are imaginary or under 0.1 THz are left out of every sum.

The softest interpolated modes were calculated again in supercells that hold their wave vectors, which are given in the conventional cell's reciprocal axes.

| q | Atoms in the supercell | Lowest mode as interpolated (THz) | Calculated directly (THz) |
| --- | --- | --- | --- |
| (−1/21, −4/21, 2/21) | 504 | 0.57i | 0.62 |
| (1/8, 1/8, −1/4) | 192 | 0.36i | 0.58 |

The harmonic modes give the following.

| T (K) | Heat capacity at a fixed cell (J/(K mol of atoms)) | Vibrational entropy (J/(K mol of atoms)) |
| --- | --- | --- |
| 50 | 4.82 | 2.99 |
| 100 | 9.66 | 7.89 |
| 150 | 13.24 | 12.52 |
| 200 | 15.85 | 16.71 |
| 250 | 17.80 | 20.47 |
| 300 | 19.27 | 23.85 |
| 350 | 20.37 | 26.90 |
| 400 | 21.20 | 29.68 |
| 450 | 21.84 | 32.22 |
| 500 | 22.34 | 34.55 |
| 600 | 23.04 | 38.69 |
| 700 | 23.50 | 42.28 |
| 800 | 23.82 | 45.44 |
| 900 | 24.04 | 48.25 |
| 1000 | 24.20 | 50.80 |

As a test, six supercells were drawn from the harmonic phonons' own distribution of displacements, with zero-point motion. This is the rms force that the harmonic constants miss in them, as a share of the whole, at the first of 100, 300 and 600 K where it passes 40%. The test's supercell is smaller than the phonons', and has harmonic constants of its own. A large share need not shift an element's mean frequency much.

| T (K) | All atoms of S492 | F | V | Cr | Ge |
| --- | --- | --- | --- | --- | --- |
| 600 | 48% | 53% | 42% | 41% | 38% |

Polymorph S492's thermal expansion couldn't be calculated. To first order, warming to 300 K would strain it by 1.8% in the mean and 2.3% along one direction, and that theory is used only up to 1.7% and 3%. On the 12×12×6 mesh that gives the expansion, which can miss softer modes between its points, its lowest interpolated branch reaches 0.53i THz, and so soft a branch can make the strains from warming far too large. With the force constants interpolated between the supercell's own wave vectors, S492 has imaginary modes down to 0.57i THz, which are left out of any sum that meets them. At q = (−1/21, −4/21, 2/21) in the conventional cell's reciprocal axes, interpolation gives 0.57i THz, and a supercell that holds that wave vector gives 0.62 THz. So that mode is an artefact of the interpolation. False softness tends to overstate the atoms' thermal motion, and makes other values that hang on the lowest modes less sure. In S492 48% of the rms force at 600 K isn't harmonic, so its values at that temperature and above are rough. No separate long-range electric term is added to the phonons, so the splitting of longitudinal from transverse optical modes is missing at Γ and rough near it. Values above room temperature assume that the phase survives.
